# Powder patterns and thermal motion: TlPd2Cl5, polymorph S7

DFT here is VASP in r²SCAN+rVV10.

The nominal charges in TlPd2Cl5 are Tl +1, Pd +2 and Cl -1.

Conventional cell of polymorph S7 at 300 K, from DFT's static cell and the learned potential's expansion by zero-point and thermal motion together
| Space group | a (Å) | b | c | α (°) | β | γ |
| --- | --- | --- | --- | --- | --- | --- |
| P2_1 | 4.696 | 23.286 | 7.747 | 90.0 | 104.4 | 90.0 |

Its highest X-ray peaks from 2θ = 3.1° to 70°, simulated for a wavelength of 1.5406 Å and lines 0.12° wide, each given by the reflection that adds the most at its top, and how far the learned potential's own cell would shift that
| h k l | d (Å) | 2θ (°) | Peak's height (highest = 100) | Shift in 2θ (°) |
| --- | --- | --- | --- | --- |
| 1 1 0 | 4.464 | 19.87 | 58 | −0.57 |
| 1 2 0 | 4.236 | 20.95 | 100 | −0.53 |
| 0 6 0 | 3.881 | 22.90 | 53 | 0.17 |
| 0 2 2 | 3.571 | 24.91 | 70 | 0.57 |
| 0 6 1 | 3.447 | 25.82 | 60 | 0.28 |
| 1 6 −2 | 2.527 | 35.50 | 60 | −0.09 |

Mean square displacements in S7 at 300 K, in the learned potential (Å²)
| Cl | Pd | Tl |
| --- | --- | --- |
| 0.0348 | 0.0225 | 0.0450 |

Limits and warnings
Texture, absorption, anomalous scattering and diffuse scattering are left out.
With the force constants interpolated between the supercell's own wave vectors, S7 has imaginary modes down to 0.13i THz, which are left out of any sum that meets them. At q = (−1/4, 0, −3/8) in the conventional cell's reciprocal axes, interpolation gives 0.13i THz, and a supercell that holds that wave vector gives 0.18 THz. So that mode is an artefact of the interpolation.
For Tl in S7 45% of the rms force isn't harmonic at 300 K, so that element's motion is rough from there.
No separate long-range electric term is added to the phonons, so the splitting of longitudinal from transverse optical modes is missing at Γ and rough near it.




Further known sources of error: the mesh of k-points or wave vectors; the form of the fit or interpolation.